# A search for surface states for F1-1: FeCuNiO3

Its self-consistent runs, the preliminary ones and those for corrections included. Energies and band edges depend on the program, functional, cutoff and k-points. A gap that is reported also takes in k-points off these meshes
| Program | Functional | Cutoff (eV) | Cell | Å³/atom | k-points | Energy (eV) | Band edges on its mesh (eV) | Pressure (GPa) | Largest force (eV/Å) |
| --- | --- | --- | --- | --- | --- | --- | --- | --- | --- |
| Our DFT code | r2scan+rvv10 (spin) | 500 | Cu4Ni4Fe4O12 | 10.490 | 15 | −74655.27691 | 11.8932 12.3656 | −1.933 | 0.2607 |
| Our DFT code | r2scan+rvv10 (spin) | 500 | Cu4Ni4Fe4O12 | 10.490 | 46 | −74655.27676 | 11.8939 12.3660 | −1.932 | 0.2605 |
| Our DFT code | r2scan+rvv10 (spin) | 500 | Cu4Ni4Fe4O12 | 10.490 | 46 | −74655.27676 | 11.8939 12.3660 |  |  |
| Our DFT code | r2scan+rvv10 (spin) | 500 | Ni4O12Fe4Cu4 | 19.635 | 15 | −74650.32712 |  | 0.380 | 0.0078 |
| Our DFT code | r2scan+rvv10 (spin) | 500 | Ni4O12Fe4Cu4 | 19.635 | 28 | −74650.32532 |  | 0.349 | 0.0135 |
| Our DFT code | r2scan+rvv10 (spin) | 500 | Ni4O12Fe4Cu4 | 19.635 | 60 | −74650.32527 |  | 0.349 | 0.0137 |
| Our DFT code | r2scan+rvv10 (spin) | 500 | Cu4Ni4Fe4O12 | 10.490 | 230 | −74655.27619 |  | −1.932 | 0.2581 |
| Our DFT code | r2scan+rvv10 (spin) | 500 | Cu8O24Fe8Ni8 | 14.472 | 24 | −149305.47437 |  | −2.765 | 2.6465 |
| Our DFT code | r2scan+rvv10 (spin) | 500 | Cu4Ni4Fe4O12 | 10.490 | 60 | −74655.27683 | 11.8932 12.3650 | −1.932 | 0.2604 |
| Our DFT code | r2scan+rvv10 (spin) | 500 | Cu8O24Fe8Ni8 | 14.472 | 60 | −149305.48035 |  | −2.761 | 2.6397 |
| Our DFT code | r2scan+rvv10 (spin) | 500 | Cu4O12Fe4Ni4 | 18.455 | 15 | −74651.16800 |  | −1.459 | 0.3724 |
| Our DFT code | r2scan+rvv10 (spin) | 500 | Cu4O12Fe4Ni4 | 18.455 | 28 | −74651.16913 |  | −1.458 | 0.3598 |
| Our DFT code | r2scan+rvv10 (spin) | 500 | Cu4O12Fe4Ni4 | 18.455 | 60 | −74651.16902 |  | −1.457 | 0.3602 |
| Our DFT code | r2scan+rvv10 (spin) | 500 | Cu8O24Fe8Ni8 | 14.472 | 28 | −149306.45389 |  | −1.452 | 0.2581 |
| Our DFT code | r2scan+rvv10 (spin) | 500 | Cu8O24Fe8Ni8 | 14.472 | 60 | −149306.45389 |  | −1.452 | 0.2580 |
| Our DFT code | r2scan+rvv10 (spin) | 500 | Cu4Ni4Fe4O12 | 10.490 | 32 | −74655.27685 | 11.8935 12.3658 | −1.932 | 0.2605 |
